# Carrier masses: Rb3SrCaCdCl9, polymorph S1112

The nominal charges in Rb3SrCaCdCl9 are Rb +1, Sr +2, Ca +2, Cd +2 and Cl -1.

Band edges (VASP, r²SCAN without spin–orbit coupling; interpolated by BoltzTraP2)
| State | Share that it stands for at 300 K | k-points | Valence top (eV) | Conduction bottom (eV) | Gap (eV) | Fit's miss at held-out points (meV) |
| --- | --- | --- | --- | --- | --- | --- |
| S1112 | 1.00 | 56 | −0.262 | 4.172 | 4.434 | 1.7 |

Effective masses at 300 K and a net doping of 10¹⁷ per cm³, in mₑ (BoltzTraP2; the conductivity mass is the harmonic mean of three perpendicular axes; k and [u v w], a lattice direction within 8°, refer to the cell that was run, which may be oblique and unlike the conventional one, and directions in round brackets are Cartesian in its frame; ± is the largest change with a tenth of the k-points left out)
| State | Carriers | Edge's character in the run that relaxed the cell | Edge at k | Valleys there, with spin | Band's width (eV) | Conductivity mass | Lightest | Heaviest | Density-of-states mass |
| --- | --- | --- | --- | --- | --- | --- | --- | --- | --- |
| S1112 | holes | Cl p 82%, Cd d 16% | (0, 0, 0.5) | 2 | 0.09 | 8.49 ± 0.20 | 3.4 along [0 1 0] | over 30 along (0.86, 0.00, −0.50) | 6.2 |
| S1112 | electrons | Cd s 64%, Cl p 12%, Cl s 11% | (0, 0, 0) | 2 | 0.69 | 0.857 ± 0.009 | 0.57 along [0 1 0] | 2.8 along [−1 −1 2] | 0.83 |

The undoped crystal, with the gap for atoms at rest widened by 2.83 eV, as the dielectric-dependent hybrid of r²SCAN widens it
| State | T (K) | Gap (eV) | N_c (per cm³) | N_v (per cm³) | Carriers of each kind (per cm³) |
| --- | --- | --- | --- | --- | --- |
| S1112 | 300 | 7.26 | 1.9×10¹⁹ | 3.9×10²⁰ | 8.9×10⁻⁴² |
| S1112 | 600 | 7.26 | 5.7×10¹⁹ | 1.3×10²¹ | 8.7×10⁻¹¹ |
| S1112 | 900 | 7.26 | 1.0×10²⁰ | 2.7×10²¹ | 2.5 |

The doped crystal at 300 K with one time between collisions (none for a conductivity mass over 3, and no Hall factor across an axis with such a mass)
| State | Carriers | Hall factor at 10¹⁷, for a field along the lightest, middle and heaviest axes |
| --- | --- | --- |
| S1112 | electrons | 1.08, 1.04, 1.00 |

No mobility from the Boltzmann equation
For holes: The holes' conductivity mass is over 3 electron masses, so they would go only about an atomic spacing between collisions, and band transport doesn't describe them.
For electrons: It would need the static permittivity and the elastic constants of this cell from DFT.

Wall time and hardware
VASP, r²SCAN, the density and the bands at 56 k-points, with their fit; 60 atoms; 6871 s on 60 CPUs (Intel Xeon)
BoltzTraP2, four fits of the bands with their transport sums; 60 atoms; 15 s on 4 CPUs (AMD EPYC)
BoltzTraP2, one fit with the sums for the Hall factor; 60 atoms; 15 s on 16 CPUs (AMD EPYC)
